# Adsorption in HSE06 for F1-1: Sr2CdSi6Pb3O18

Its self-consistent runs, the preliminary ones and those for corrections included. Energies and band edges depend on the cutoff and k-points, and different programs and functionals share no zero. A gap that is reported also takes in k-points off these meshes
| Program | Functional | Cutoff (eV) | Cell | Å³/atom | k-points | Energy (eV) | Band edges on its mesh (eV) | Pressure (GPa) | Largest force (eV/Å) |
| --- | --- | --- | --- | --- | --- | --- | --- | --- | --- |
| Our DFT code | r2scan+rvv10 | 500 | Sr4Pb6Cd2Si12O36 | 13.838 | 7 | −130441.27099 | 6.2788 10.4935 | −0.186 | 0.0589 |
| Our DFT code | r2scan+rvv10 | 500 | Sr4Pb6Cd2Si12O36 | 13.826 | 7 | −130441.27403 | 6.3005 10.5118 | −0.005 | 0.0033 |
| Our DFT code | r2scan+rvv10 | 500 | Sr4Pb6Cd2Si12O36 | 13.826 | 31 | −130441.27406 | 6.3167 10.4929 | −0.005 | 0.0033 |
| Our DFT code | r2scan+rvv10 | 500 | O36Pb6Sr4Cd2Si12 | 34.752 | 4 | −130437.52676 | −1.1856 3.3392 | −0.007 | 0.0085 |
| Our DFT code | r2scan+rvv10 (spin) | 500 | O36Pb6Sr4Cd2Si12H1 | 34.182 | 4 | −130451.15120 |  | 0.179 | 1.2474 |
| Our DFT code | r2scan+rvv10 (spin) | 500 | O36Pb6Sr4Cd2Si12H1 | 34.182 | 4 | −130450.97140 | 3.1099 3.1523 | 0.137 | 1.3614 |
| Our DFT code | r2scan+rvv10 (spin) | 500 | O36Pb6Sr4Cd2Si12H1 | 34.182 | 4 | −130451.67069 | 1.9837 3.0791 | 0.106 | 0.3258 |
| Our DFT code | r2scan+rvv10 | 500 | O36Pb6Sr4Cd2Si12H1 | 34.182 | 4 | −130451.48507 |  | 0.119 | 0.4346 |
| Our DFT code | r2scan+rvv10 (spin) | 500 | O36Pb6Sr4Cd2Si12H1 | 34.182 | 4 | −130451.76049 | 2.3834 3.1429 | 0.112 | 0.4578 |
| Our DFT code | r2scan+rvv10 (spin) | 500 | O36Pb6Sr4Cd2Si12H1 | 34.182 | 4 | −130451.78196 | 2.1759 3.1411 | 0.111 | 0.4005 |
| Our DFT code | r2scan+rvv10 (spin) | 500 | O36Pb6Sr4Cd2Si12H1 | 34.182 | 7 | −130451.78382 | 2.1757 3.1763 | 0.111 | 0.4005 |
| Our DFT code | r2scan+rvv10 | 500 | O36Pb6Sr4Cd2Si12 | 34.752 | 7 | −130437.51679 | −1.1767 3.3755 | −0.006 | 0.0082 |
| Our DFT code | r2scan+rvv10 | 500 | O36Pb6Sr4Cd2Si12 | 34.752 | 4 | −130437.51470 | −1.1855 3.3389 | −0.004 | 0.0265 |
| Our DFT code | r2scan+rvv10 | 500 | O36Pb6Sr4Cd2Si12 | 34.752 | 4 | −130437.51478 | −1.1853 3.3399 | −0.006 | 0.0085 |
| Our DFT code | r2scan+rvv10 | 500 | H2 | 975.000 | 1 | −31.80139 | −10.7587 0.1264 | 0.000 | 0.0089 |
| Our DFT code | hse06+d4 (spin) | 420 | O36Pb6Sr4Cd2Si12H1 | 34.182 | 4 | −130301.51140 |  |  | 0.4521 |
| Our DFT code | r2scan+rvv10 (spin) | 500 | O36Pb6Sr4Cd2Si12H1 | 34.182 | 4 | −130451.78196 |  |  | 0.4005 |
| Our DFT code | r2scan+rvv10 (spin) | 500 | O36Pb6Sr4Cd2Si12H1 | 34.182 | 7 | −130451.78382 |  |  | 0.4005 |
| Our DFT code | r2scan+rvv10 | 500 | O36Pb6Sr4Cd2Si12 | 34.752 | 4 | −130437.51478 | −1.1853 3.3399 |  | 0.0085 |
| Our DFT code | r2scan+rvv10 | 500 | O36Pb6Sr4Cd2Si12 | 34.752 | 7 | −130437.51679 | −1.1767 3.3755 |  | 0.0082 |
| Our DFT code | hse06+d4 | 420 | O36Pb6Sr4Cd2Si12 | 34.752 | 4 | −130287.16075 | −1.7208 3.6101 |  | 0.1511 |
| Our DFT code | hse06+d4 | 420 | H2 | 975.000 | 1 | −31.79663 | −11.5705 −0.0797 |  | 0.1289 |

Further known sources of error: the slab's atoms that were held still.
